# A search under pressure: Na4Li4In5Cu5P6

DFT here is VASP in r²SCAN+rVV10.

S1 at 5 GPa, as DFT relaxed it:
Pm; a 13.894, b 3.925, c 14.589, α 90.0, β 90.4, γ 90.0
Na 1a 0.377 0.000 0.116
Na 1a 0.175 0.000 0.332
Na 1b 0.062 0.500 0.472
Na 1a 0.436 0.000 0.801
Na 1a 0.669 0.000 0.343
Na 1b 0.549 0.500 0.193
Na 1b 0.528 0.500 0.455
Na 1a 0.880 0.000 0.531
Li 1b 0.183 0.500 0.636
Li 1b 0.033 0.500 0.227
Li 1a 0.382 0.000 0.469
Li 1b 0.877 0.500 0.091
Li 1b 0.702 0.500 0.053
Li 1a 0.870 0.000 0.223
Li 1a 0.710 0.000 0.936
Li 1a 0.840 0.000 0.802
In 1b 0.553 0.500 0.937
In 1b 0.352 0.500 0.311
In 1b 0.001 0.500 0.863
In 1b 0.256 0.500 0.800
In 1b 0.973 0.500 0.679
In 1a 0.120 0.000 0.950
In 1b 0.858 0.500 0.363
In 1a 0.634 0.000 0.733
In 1b 0.770 0.500 0.654
In 1b 0.391 0.500 0.636
Cu 1a 0.298 0.000 0.934
Cu 1b 0.238 0.500 0.039
Cu 1a 0.158 0.000 0.132
Cu 1a 0.208 0.000 0.526
Cu 1a 0.132 0.000 0.765
Cu 1a 0.900 0.000 0.974
Cu 1b 0.053 0.500 0.050
Cu 1a 0.706 0.000 0.154
Cu 1a 0.669 0.000 0.544
Cu 1b 0.698 0.500 0.824
P 1a 0.988 0.000 0.109
P 1b 0.215 0.500 0.195
P 1a 0.466 0.000 0.315
P 1b 0.273 0.500 0.480
P 1a 0.076 0.000 0.616
P 1b 0.371 0.500 0.943
P 1a 0.583 0.000 0.053
P 1b 0.754 0.500 0.216
P 1a 0.974 0.000 0.361
P 1b 0.722 0.500 0.481
P 1a 0.510 0.000 0.601
P 1b 0.821 0.500 0.925
Na has 3 to 6 P at 2.72–3.21 Å; Li has 2 to 5 P at 2.35–2.89 Å; In has 1 to 4 P at 2.53–2.97 Å; Cu has 1 to 3 P at 2.21–2.38 Å; In–Cu contacts of 2.48–2.53 Å.

VASP's OSZICAR for S1 at 5 GPa, and the stress from its OUTCAR, to which the script adds a correction for the finite basis (the Pulay stress):
       N       E                     dE             d eps       ncg     rms          rms(c)
DAV:   1    -0.511255866066E+03   -0.51126E+03   -0.10778E+01 21156   0.319E+01    0.135E+01
DAV:   2    -0.510921728175E+03    0.33414E+00   -0.94834E+00 21360   0.447E+01    0.937E+00
DAV:   3    -0.510428013194E+03    0.49371E+00   -0.33274E+00 21636   0.247E+01    0.405E+00
DAV:   4    -0.510423418229E+03    0.45950E-02   -0.77064E-01 23772   0.826E+00    0.334E+00
DAV:   5    -0.510451669843E+03   -0.28252E-01   -0.28485E-01 24816   0.349E+00    0.311E+00
DAV:   6    -0.510461850573E+03   -0.10181E-01   -0.12239E-01 22056   0.311E+00    0.196E+00
DAV:   7    -0.510460622929E+03    0.12276E-02   -0.51376E-02 21528   0.305E+00    0.111E+00
DAV:   8    -0.510458562660E+03    0.20603E-02   -0.20434E-02 22404   0.182E+00    0.399E-01
DAV:   9    -0.510459248873E+03   -0.68621E-03   -0.92121E-03 23916   0.513E-01    0.302E-01
DAV:  10    -0.510459377008E+03   -0.12813E-03   -0.24100E-03 20256   0.376E-01    0.295E-01
DAV:  11    -0.510459300203E+03    0.76805E-04   -0.55361E-04 19608   0.162E-01    0.193E-01
DAV:  12    -0.510459135353E+03    0.16485E-03   -0.20403E-04 17580   0.147E-01    0.646E-02
DAV:  13    -0.510459140327E+03   -0.49740E-05   -0.11592E-04 14988   0.125E-01
   1 F= -.51045914E+03 E0= -.51045284E+03  d E =-.125966E-01
  in kB      49.71121    49.84896    49.88424     0.00000     0.00000    -0.03995
  external pressure =       49.81 kB  Pullay stress =        0.00 kB

S2 at 5 GPa, as DFT relaxed it:
Pm; a 13.897, b 3.938, c 14.545, α 90.0, β 90.1, γ 90.0
Na 1a 0.622 0.000 0.884
Na 1a 0.827 0.000 0.668
Na 1b 0.940 0.500 0.526
Na 1a 0.565 0.000 0.199
Na 1a 0.333 0.000 0.657
Na 1b 0.451 0.500 0.807
Na 1b 0.474 0.500 0.545
Na 1a 0.146 0.000 0.212
Li 1b 0.816 0.500 0.364
Li 1b 0.966 0.500 0.772
Li 1a 0.618 0.000 0.531
Li 1b 0.123 0.500 0.905
Li 1b 0.298 0.500 0.946
Li 1a 0.130 0.000 0.774
Li 1a 0.131 0.000 0.477
Li 1a 0.286 0.000 0.064
In 1b 0.446 0.500 0.063
In 1b 0.648 0.500 0.689
In 1b 0.995 0.500 0.139
In 1b 0.744 0.500 0.200
In 1b 0.028 0.500 0.329
In 1a 0.880 0.000 0.049
In 1b 0.144 0.500 0.635
In 1a 0.367 0.000 0.265
In 1b 0.232 0.500 0.351
In 1b 0.608 0.500 0.363
Cu 1a 0.702 0.000 0.065
Cu 1b 0.762 0.500 0.961
Cu 1a 0.841 0.000 0.867
Cu 1a 0.791 0.000 0.475
Cu 1a 0.868 0.000 0.234
Cu 1a 0.102 0.000 0.019
Cu 1b 0.948 0.500 0.949
Cu 1a 0.292 0.000 0.846
Cu 1a 0.329 0.000 0.455
Cu 1b 0.300 0.500 0.176
P 1a 0.010 0.000 0.887
P 1b 0.785 0.500 0.804
P 1a 0.534 0.000 0.686
P 1b 0.727 0.500 0.520
P 1a 0.923 0.000 0.383
P 1b 0.629 0.500 0.057
P 1a 0.416 0.000 0.947
P 1b 0.246 0.500 0.783
P 1a 0.030 0.000 0.630
P 1b 0.281 0.500 0.521
P 1a 0.490 0.000 0.399
P 1b 0.176 0.500 0.072
Na has 2 to 6 P at 2.70–3.23 Å; Li has 3 to 5 P at 2.35–3.00 Å; In has 1 to 4 P at 2.53–2.97 Å; Cu has 1 to 3 P at 2.22–2.39 Å; In–Cu contacts of 2.48–2.54 Å.

VASP's OSZICAR for S2 at 5 GPa, and the stress from its OUTCAR, to which the script adds a correction for the finite basis (the Pulay stress):
       N       E                     dE             d eps       ncg     rms          rms(c)
DAV:   1    -0.511098453784E+03   -0.51110E+03   -0.11234E+01 23028   0.263E+01    0.129E+01
DAV:   2    -0.510816540609E+03    0.28191E+00   -0.96476E+00 21672   0.414E+01    0.923E+00
DAV:   3    -0.510325192583E+03    0.49135E+00   -0.29506E+00 21840   0.224E+01    0.400E+00
DAV:   4    -0.510322596985E+03    0.25956E-02   -0.58464E-01 23652   0.773E+00    0.314E+00
DAV:   5    -0.510348741575E+03   -0.26145E-01   -0.23583E-01 24636   0.388E+00    0.231E+00
DAV:   6    -0.510354013741E+03   -0.52722E-02   -0.18044E-01 21876   0.435E+00    0.133E+00
DAV:   7    -0.510350167328E+03    0.38464E-02   -0.37565E-02 22524   0.231E+00    0.855E-01
DAV:   8    -0.510349094846E+03    0.10725E-02   -0.15006E-02 23352   0.112E+00    0.344E-01
DAV:   9    -0.510349442227E+03   -0.34738E-03   -0.64378E-03 23388   0.574E-01    0.223E-01
DAV:  10    -0.510349520212E+03   -0.77986E-04   -0.22605E-03 19068   0.397E-01    0.134E-01
DAV:  11    -0.510349451883E+03    0.68329E-04   -0.62563E-04 19800   0.201E-01    0.545E-02
DAV:  12    -0.510349465895E+03   -0.14011E-04   -0.20893E-04 18000   0.133E-01    0.531E-02
DAV:  13    -0.510349452610E+03    0.13285E-04   -0.86905E-05 14832   0.823E-02
   1 F= -.51034945E+03 E0= -.51034327E+03  d E =-.123600E-01
  in kB      48.96741    48.73777    49.18213     0.00000     0.00000    -0.05900
  external pressure =       48.96 kB  Pullay stress =        0.00 kB

S3 at 5 GPa, as DFT relaxed it:
P1; a 3.963, b 13.904, c 14.647, α 90.3, β 90.1, γ 90.4
Na 0.995 0.177 0.337
Na 0.488 0.024 0.236
Na 0.501 0.057 0.483
Na 0.998 0.373 0.122
Na 0.002 0.669 0.342
Na 0.502 0.550 0.203
Na 0.503 0.528 0.450
Na 0.013 0.840 0.790
Li 0.499 0.187 0.642
Li 0.990 0.150 0.140
Li 0.998 0.485 0.904
Li 0.000 0.379 0.471
Li 0.503 0.683 0.051
Li 0.011 0.868 0.224
Li 0.005 0.860 0.525
Li 0.019 0.693 0.936
In 0.487 0.203 0.017
In 0.499 0.353 0.316
In 0.496 0.997 0.864
In 0.496 0.305 0.789
In 0.994 0.154 0.795
In 0.498 0.963 0.673
In 0.505 0.854 0.367
In 0.012 0.607 0.742
In 0.508 0.756 0.652
In 0.501 0.407 0.631
Cu 0.992 0.290 0.927
Cu 0.501 0.518 0.012
Cu 0.999 0.205 0.531
Cu 0.979 0.085 0.963
Cu 0.056 0.880 0.981
Cu 0.576 0.851 0.092
Cu 0.465 0.017 0.041
Cu 0.003 0.706 0.153
Cu 0.005 0.673 0.546
Cu 0.515 0.688 0.824
P 0.966 0.982 0.102
P 0.493 0.222 0.200
P 0.001 0.466 0.320
P 0.499 0.269 0.483
P 0.998 0.078 0.629
P 0.495 0.376 0.947
P 0.002 0.575 0.059
P 0.504 0.756 0.216
P 0.005 0.969 0.376
P 0.505 0.718 0.479
P 0.003 0.514 0.589
P 0.536 0.808 0.929
Na has 2 to 6 P at 2.67–3.24 Å; Li has 3 or 4 P at 2.38–2.89 Å; In has 1 to 4 P at 2.49–2.89 Å; Cu has 1 to 3 P at 2.19–2.51 Å; Cu–Cu contacts of 2.44–2.47 Å; In–Cu contacts of 2.57–2.58 Å.

VASP's OSZICAR for S3 at 5 GPa, and the stress from its OUTCAR, to which the script adds a correction for the finite basis (the Pulay stress):
       N       E                     dE             d eps       ncg     rms          rms(c)
DAV:   1    -0.511802866211E+03   -0.51180E+03   -0.14083E+01 33576   0.323E+01    0.154E+01
DAV:   2    -0.511114962650E+03    0.68790E+00   -0.15854E+01 30936   0.463E+01    0.115E+01
DAV:   3    -0.510397605747E+03    0.71736E+00   -0.34980E+00 31668   0.211E+01    0.357E+00
DAV:   4    -0.510428212985E+03   -0.30607E-01   -0.62451E-01 35196   0.784E+00    0.321E+00
DAV:   5    -0.510444982049E+03   -0.16769E-01   -0.22569E-01 35784   0.402E+00    0.172E+00
DAV:   6    -0.510444693972E+03    0.28808E-03   -0.78134E-02 33228   0.362E+00    0.925E-01
DAV:   7    -0.510445218975E+03   -0.52500E-03   -0.36805E-02 33432   0.210E+00    0.574E-01
DAV:   8    -0.510444947345E+03    0.27163E-03   -0.12265E-02 30972   0.117E+00    0.366E-01
DAV:   9    -0.510445206182E+03   -0.25884E-03   -0.55311E-03 33240   0.439E-01    0.190E-01
DAV:  10    -0.510445193262E+03    0.12921E-04   -0.16279E-03 29388   0.405E-01    0.108E-01
DAV:  11    -0.510445184417E+03    0.88449E-05   -0.53461E-04 28080   0.193E-01    0.925E-02
DAV:  12    -0.510445150087E+03    0.34329E-04   -0.20907E-04 23796   0.162E-01    0.534E-02
DAV:  13    -0.510445153238E+03   -0.31507E-05   -0.55322E-05 19704   0.905E-02
   1 F= -.51044515E+03 E0= -.51043679E+03  d E =-.167198E-01
  in kB      46.05627    45.94106    46.01676     0.02793     0.11100    -0.00601
  external pressure =       46.00 kB  Pullay stress =        0.00 kB

In3Cu7 at 5 GPa, as DFT relaxed it:
P-1; a 6.582, b 8.925, c 9.781, α 106.3, β 96.8, γ 90.3
In 2i 0.207 0.471 0.944
In 2i 0.382 0.005 0.635
In 2i 0.079 0.719 0.519
In 2i 0.860 0.733 0.817
In 2i 0.677 0.165 0.106
In 2i 0.479 0.362 0.623
Cu 1a 0.000 0.000 0.000
Cu 1b 0.000 0.000 0.500
Cu 2i 0.697 0.856 0.062
Cu 2i 0.156 0.539 0.696
Cu 2i 0.846 0.426 0.772
Cu 2i 0.559 0.292 0.867
Cu 2i 0.728 0.850 0.583
Cu 2i 0.662 0.997 0.840
Cu 2i 0.756 0.142 0.664
Cu 2i 0.460 0.691 0.651
Cu 2i 0.144 0.240 0.712
Cu 2i 0.969 0.018 0.250
Cu 2i 0.230 0.452 0.437
Cu 2i 0.529 0.586 0.865
Cu 2i 0.930 0.234 0.915
In has 11 to 13 neighbours at 2.54–3.20 Å; Cu has 11 to 13 neighbours at 2.42–2.98 Å.

VASP's OSZICAR for In3Cu7 at 5 GPa, and the stress from its OUTCAR, to which the script adds a correction for the finite basis (the Pulay stress):
       N       E                     dE             d eps       ncg     rms          rms(c)
DAV:   1    -0.565258087595E+03   -0.56526E+03   -0.13692E+01 44000   0.329E+01    0.156E+01
DAV:   2    -0.564147188122E+03    0.11109E+01   -0.14796E+01 38872   0.549E+01    0.111E+01
DAV:   3    -0.563614746534E+03    0.53244E+00   -0.36346E+00 39200   0.291E+01    0.405E+00
DAV:   4    -0.563570395893E+03    0.44351E-01   -0.59974E-01 40896   0.102E+01    0.326E+00
DAV:   5    -0.563595716342E+03   -0.25320E-01   -0.28681E-01 46296   0.330E+00    0.271E+00
DAV:   6    -0.563597360756E+03   -0.16444E-02   -0.35301E-02 41640   0.176E+00    0.200E+00
DAV:   7    -0.563600803729E+03   -0.34430E-02   -0.37300E-02 38968   0.317E+00    0.695E-01
DAV:   8    -0.563597188992E+03    0.36147E-02   -0.11603E-02 39056   0.218E+00    0.247E-01
DAV:   9    -0.563597414553E+03   -0.22556E-03   -0.35043E-03 46064   0.716E-01    0.150E-01
DAV:  10    -0.563597543250E+03   -0.12870E-03   -0.14716E-03 44560   0.249E-01    0.863E-02
DAV:  11    -0.563597565136E+03   -0.21886E-04   -0.26917E-04 35816   0.976E-02    0.960E-02
DAV:  12    -0.563597553752E+03    0.11384E-04   -0.25017E-05 18760   0.862E-02
   1 F= -.56359755E+03 E0= -.56357668E+03  d E =-.417387E-01
  in kB      36.75919    39.10454    49.28044     1.73472    -3.83917    -0.70228
  external pressure =       41.71 kB  Pullay stress =        0.00 kB

InP at 5 GPa, as DFT relaxed it:
F-43m; a 5.769, b 5.769, c 5.769, α 90.0, β 90.0, γ 90.0
In 4d 0.250 0.250 0.750
P 4b 0.500 0.000 0.000
In has 4 P at 2.50 Å.

VASP's OSZICAR for InP at 5 GPa, and the stress from its OUTCAR, to which the script adds a correction for the finite basis (the Pulay stress):
       N       E                     dE             d eps       ncg     rms          rms(c)
DAV:   1    -0.317556325782E+02   -0.31756E+02   -0.52215E-01  1856   0.450E+00    0.173E+00
DAV:   2    -0.317592460549E+02   -0.36135E-02   -0.18233E-02  2000   0.836E-01    0.126E+00
DAV:   3    -0.317608363597E+02   -0.15903E-02   -0.38633E-03  1712   0.852E-01    0.176E-01
DAV:   4    -0.317608519416E+02   -0.15582E-04   -0.24983E-04  1968   0.341E-01    0.562E-02
DAV:   5    -0.317608414730E+02    0.10469E-04   -0.16490E-05  1744   0.302E-02    0.136E-02
DAV:   6    -0.317608458893E+02   -0.44163E-05   -0.91153E-07  1872   0.930E-03    0.646E-03
DAV:   7    -0.317608454197E+02    0.46962E-06   -0.30040E-07  1632   0.738E-03
   1 F= -.31760845E+02 E0= -.31760845E+02  d E =-.508302E-23
  in kB      47.95081    47.95081    47.95081     0.00000    -0.00000    -0.00000
  external pressure =       47.95 kB  Pullay stress =        0.00 kB

NaCu2P2 at 5 GPa, as DFT relaxed it:
I4/mmm; a 3.874, b 3.874, c 9.341, α 90.0, β 90.0, γ 90.0
Na 2a 0.000 0.000 0.000
Cu 4d 0.000 0.500 0.750
P 4e 0.500 0.500 0.885
Na has 8 P at 2.94 Å; Cu has 4 P at 2.31 Å; P–P contacts of 2.15 Å.

VASP's OSZICAR for NaCu2P2 at 5 GPa, and the stress from its OUTCAR, to which the script adds a correction for the finite basis (the Pulay stress):
       N       E                     dE             d eps       ncg     rms          rms(c)
DAV:   1    -0.441471914949E+02   -0.44147E+02   -0.17036E+00 14234   0.170E+01    0.557E+00
DAV:   2    -0.440970745892E+02    0.50117E-01   -0.20398E+00 14152   0.283E+01    0.409E+00
DAV:   3    -0.439446918417E+02    0.15238E+00   -0.49385E-01 13730   0.136E+01    0.893E-01
DAV:   4    -0.439474742223E+02   -0.27824E-02   -0.27132E-02 15814   0.148E+00    0.560E-01
DAV:   5    -0.439471271343E+02    0.34709E-03   -0.15807E-03 15782   0.308E-01    0.227E-01
DAV:   6    -0.439473090510E+02   -0.18192E-03   -0.34643E-04 14966   0.335E-01    0.855E-02
DAV:   7    -0.439472724766E+02    0.36574E-04   -0.45466E-05 13948   0.731E-02    0.180E-02
DAV:   8    -0.439472845471E+02   -0.12070E-04   -0.19508E-06  9020   0.153E-02    0.234E-02
DAV:   9    -0.439472805843E+02    0.39628E-05   -0.72964E-07  6500   0.105E-02    0.470E-03
DAV:  10    -0.439472807507E+02   -0.16642E-06   -0.29318E-07  6242   0.669E-03
   1 F= -.43947281E+02 E0= -.43944616E+02  d E =-.533049E-02
  in kB      45.07413    45.07413    47.50282     0.00000     0.00000    -0.00000
  external pressure =       45.88 kB  Pullay stress =        0.00 kB

Li3InP2 at 5 GPa, as DFT relaxed it:
P42/nmc (origin choice 1); a 4.105, b 4.105, c 11.631, α 90.0, β 90.0, γ 90.0
Li 4c 0.500 0.500 0.758
Li 2b 0.000 0.000 0.500
In 2a 0.000 0.000 0.000
P 4d 0.000 0.500 0.129
Li has 4 P at 2.44–2.55 Å; In has 4 P at 2.55 Å.

VASP's OSZICAR for Li3InP2 at 5 GPa, and the stress from its OUTCAR, to which the script adds a correction for the finite basis (the Pulay stress):
       N       E                     dE             d eps       ncg     rms          rms(c)
DAV:   1    -0.112491793947E+03   -0.11249E+03   -0.23946E+00  3384   0.188E+01    0.419E+00
DAV:   2    -0.112460223227E+03    0.31571E-01   -0.27533E-01  4144   0.630E+00    0.251E+00
DAV:   3    -0.112462257951E+03   -0.20347E-02   -0.84174E-02  4128   0.278E+00    0.121E+00
DAV:   4    -0.112464458464E+03   -0.22005E-02   -0.95306E-03  3832   0.166E+00    0.357E-01
DAV:   5    -0.112464244425E+03    0.21404E-03   -0.99266E-04  3888   0.525E-01    0.101E-01
DAV:   6    -0.112464138455E+03    0.10597E-03   -0.72771E-05  3864   0.839E-02    0.203E-02
DAV:   7    -0.112464101305E+03    0.37151E-04   -0.25521E-06  2064   0.354E-02    0.613E-03
DAV:   8    -0.112464088150E+03    0.13155E-04   -0.22905E-06  1872   0.252E-02    0.403E-03
DAV:   9    -0.112464086980E+03    0.11697E-05   -0.86893E-07  1744   0.258E-02
   1 F= -.11246409E+03 E0= -.11246409E+03  d E =-.419464E-40
  in kB      46.80411    46.80411    50.47825     0.00000     0.00000     0.00000
  external pressure =       48.03 kB  Pullay stress =        0.00 kB

Na2LiInP2 at 5 GPa, as DFT relaxed it:
Pmc21; a 4.087, b 7.530, c 6.980, α 90.0, β 90.0, γ 90.0
Na 2b 0.500 0.913 0.513
Na 2a 0.000 0.572 0.483
Li 2b 0.500 0.686 0.147
In 2a 0.000 0.825 0.856
P 2b 0.500 0.632 0.777
P 2a 0.000 0.860 0.224
Na has 5 P at 2.81–3.04 Å; Li has 4 P at 2.49–2.61 Å; In has 4 P at 2.55–2.58 Å.

VASP's OSZICAR for Na2LiInP2 at 5 GPa, and the stress from its OUTCAR, to which the script adds a correction for the finite basis (the Pulay stress):
       N       E                     dE             d eps       ncg     rms          rms(c)
DAV:   1    -0.108272004015E+03   -0.10827E+03   -0.24101E+00  4656   0.121E+01    0.324E+00
DAV:   2    -0.108256291851E+03    0.15712E-01   -0.30975E-01  5480   0.651E+00    0.228E+00
DAV:   3    -0.108257778778E+03   -0.14869E-02   -0.82376E-02  5680   0.251E+00    0.124E+00
DAV:   4    -0.108258054174E+03   -0.27540E-03   -0.80366E-03  5536   0.144E+00    0.277E-01
DAV:   5    -0.108257853422E+03    0.20075E-03   -0.77882E-04  5568   0.472E-01    0.654E-02
DAV:   6    -0.108257823562E+03    0.29860E-04   -0.11747E-04  5040   0.162E-01    0.396E-02
DAV:   7    -0.108257786844E+03    0.36719E-04   -0.89968E-06  3248   0.441E-02    0.169E-02
DAV:   8    -0.108257808128E+03   -0.21284E-04   -0.51620E-06  2696   0.395E-02    0.795E-03
DAV:   9    -0.108257805060E+03    0.30682E-05   -0.13060E-06  2256   0.268E-02
   1 F= -.10825781E+03 E0= -.10825781E+03  d E =-.491673E-30
  in kB      47.53097    50.23252    49.86003     0.00000     0.00000     0.00000
  external pressure =       49.21 kB  Pullay stress =        0.00 kB
